# Thermal expansion and heat capacity: Mn3Sn2SO9, polymorph S3

The nominal charges in Mn3Sn2SO9 are Mn +4, Sn +4, S -2 and O -2.

Thermal expansion and heat capacity of polymorph S3, from harmonic phonons in the learned potential
| At 300 K | Value | Error bar | The bar covers |
| --- | --- | --- | --- |
| Volume expansion, first order (10⁻⁶/K) | 18.9 | ±0.9 | supercell, mesh and strain; the two theories |
| Volume expansion, quasi-harmonic over volume (10⁻⁶/K) | 19.8 | ±1.1 | the two theories; the fit's range |
| Grüneisen parameter, αBV/Cv | 0.80 | ±0.04 | supercell, mesh and strain; the two theories |
| Cp (J/(K mol of atoms)) | 18.86 | ±0.01 | supercell, mesh and strain; the expansion's bar |
| Vibrational entropy (J/(K mol of atoms)) | 20.09 | ±0.01 | supercell, mesh and strain |
| Static bulk modulus (GPa) | 97.1 | ±0.2 | supercell, mesh and strain |
| Bulk modulus, quasi-harmonic over volume (GPa) | 91.5 | ±1.3 | the fit's range |
| Cp (J/(g K)) | 0.489 | ±0.001 | supercell, mesh and strain; the expansion's bar |
| Debye temperature of the hot limit, from the mean square frequency (K) | 816 | not calculated | nothing |

Linear expansion of S3 at 300 K, to first order (10⁻⁶/K)
| Run | Along a | Along b | Along c | Least principal value | Middle | Greatest |
| --- | --- | --- | --- | --- | --- | --- |
| Main | 3.5 | 5.7 | 10.2 | 2.6 | 3.7 | 12.6 |
| Repeated with other settings | 3.2 | 5.9 | 9.9 | 3.1 | 3.7 | 12.2 |

Against temperature
| T (K) | Volume expansion, first order (10⁻⁶/K) | Volume expansion, quasi-harmonic over volume (10⁻⁶/K) | Cp, first order (J/(g K)) | Bulk modulus, quasi-harmonic over volume (GPa) |
| --- | --- | --- | --- | --- |
| 100 | 7.4 | 7.6 | 0.212 | 94.0 |
| 200 | 14.9 | 15.4 | 0.388 | 92.9 |
| 300 | 18.9 | 19.8 | 0.489 | 91.5 |
| 400 | 21.0 | 22.3 | 0.546 | 90.0 |
| 600 | 22.9 | 25.3 | 0.601 | 87.0 |
| 900 | 23.9 | 28.0 | 0.633 | 82.2 |

Sources of the error bar on the first-order volume expansion of S3, added in quadrature
| Source | Arithmetic | Change (10⁻⁶/K) |
| --- | --- | --- |
| supercell, mesh and strain | 19.00 − 18.88 | 0.12 |
| the two theories | 19.78 − 18.88 | 0.90 |

Limits and warnings
No bar covers anharmonicity beyond the quasi-harmonic level or the functional's error.
The potential has no spins, so magnetic order, its heat capacity and its coupling to the lattice are left out.
No separate long-range electric term is added to the phonons, so the splitting of longitudinal from transverse optical modes is missing at Γ and rough near it.
Values above room temperature assume that the phase survives.

Wall time and hardware
The relaxation and the phonons at rest, under strain and at each volume, with their tests, in the learned potential, for S3 (15 atoms in the cell): 100 s on one H100 and 20 CPU cores, both shared with up to five other calculations.
